# Charges and bonding: Ta5Sb4As5Se8N18, polymorph S32

Calculated with VASP (r²SCAN+rVV10, r²SCAN and HSE06).

The nominal charges in Ta5Sb4As5Se8N18 are Ta +5, Sb +5, As +5, Se -2 and N -3.

Charges and bonding of Ta5Sb4As5Se8N18 in polymorph S32
Structure: S32 (P1), 40 atoms
Method: Bader basins of the density in r²SCAN with rVV10, by critic2

Bader charges (e) and basin volumes (Å³), as each element's mean (± is the change with lighter settings and to HSE06, and at least 0.01)
Ta: +2.04 ± 0.02, nominal charge +5, volume 12.1, sites from +1.90 to +2.18
Sb: +0.63 ± 0.02, nominal charge +5, volume 31.6, sites from +0.36 to +0.95
As: -0.23 ± 0.01, nominal charge +5, volume 28.8, sites from -0.68 to +0.17
Se: -0.67 ± 0.01, nominal charge -2, volume 33.8, sites from -0.83 to -0.42
N: -0.35 ± 0.01, nominal charge -3, volume 18.4, sites from -1.64 to +0.02
Nominal charges are assumed with the formula, for every polymorph alike, and need not be this structure's oxidation states

Hirshfeld charges (e), as each element's mean
Ta +0.32, Sb +0.17, As -0.01, Se -0.13, N -0.07

Least density on the line between neighbours (e/Å³), as a mean, with their mean distance and the ELF there
N–N: 4.81 at 1.10 Å, ELF 0.87
Ta–N: 0.72 at 2.14 Å, ELF 0.32
As–Se: 0.64 at 2.35 Å, ELF 0.69
As–As: 0.55 at 2.47 Å, ELF 0.76
Sb–Se: 0.49 at 2.61 Å, ELF 0.61
Sb–As: 0.48 at 2.62 Å, ELF 0.70
Ta–Se: 0.44 at 2.67 Å, ELF 0.42
Sb–Sb: 0.39 at 2.89 Å, ELF 0.77

Range of the smooth density's electrostatic energy at the nuclei, among each element's sites (eV; not core levels: no exchange, correlation or one-centre terms)
Ta 0.78, Sb 0.93, As 0.56, Se 1.34, N 2.62

Wall time and hardware
Rough PBE steps, only to start the orbitals (for the charges), in VASP at 600 eV, 40 atoms of S32 (P1), 8 k-points, 208 bands: 1062 s on 16 CPU cores (AMD EPYC)
r²SCAN+rVV10, self-consistent (for the charges), in VASP at 600 eV, 40 atoms of S32 (P1), 8 k-points, 208 bands: 947 s on 16 CPU cores (AMD EPYC)
r²SCAN+rVV10, ELF of converged orbitals (for the charges), in VASP at 600 eV, 40 atoms of S32 (P1), 8 k-points, 208 bands: 25 s on 16 CPU cores (AMD EPYC)
Rough PBE steps, only to start the orbitals (for the charges' error bars), in VASP at 500 eV, 40 atoms of S32 (P1), 3 k-points, 205 bands: 260 s on 16 CPU cores (Intel(R) Xeon(R) Processor @ 2.80GHz)
r²SCAN, self-consistent (for the charges' error bars), in VASP at 500 eV, 40 atoms of S32 (P1), 3 k-points, 205 bands: 233 s on 16 CPU cores (Intel(R) Xeon(R) Processor @ 2.80GHz)
HSE06, self-consistent from converged r²SCAN orbitals (for the charges' error bars), in VASP at 500 eV, 40 atoms of S32 (P1), 3 k-points, 208 bands: 2163 s on 16 CPU cores (Intel(R) Xeon(R) Processor @ 2.80GHz)
Bader basins in critic2, 40 atoms of S32 (P1), grid 54×192×300: 15.4 s with 16 CPU threads (AMD EPYC)
Hirshfeld charges in critic2, 40 atoms of S32 (P1), grid 54×192×300: 22.0 s with 16 CPU threads (AMD EPYC)
